# A search under pressure: Ta5Sb4As5Se8N18

DFT here is VASP in r²SCAN+rVV10.

P1 at 14 GPa, as DFT relaxed it:
P1; a 5.034, b 5.070, c 20.623, α 95.9, β 96.6, γ 90.4
Ta 0.930 0.467 0.791
Ta 0.719 0.260 0.322
Ta 0.387 0.409 0.686
Ta 0.275 0.810 0.441
Ta 0.829 0.858 0.554
Sb 0.165 0.212 0.206
Sb 0.899 0.922 0.695
Sb 0.938 0.662 0.960
Sb 0.595 0.652 0.089
As 0.209 0.752 0.302
As 0.785 0.318 0.461
As 0.322 0.351 0.540
As 0.444 0.947 0.787
As 0.674 0.720 0.227
Se 0.632 0.178 0.136
Se 0.358 0.884 0.618
Se 0.991 0.973 0.868
Se 0.247 0.284 0.380
Se 0.126 0.685 0.135
Se 0.859 0.384 0.620
Se 0.372 0.410 0.878
Se 0.748 0.786 0.384
N 0.718 0.511 0.873
N 0.054 0.085 0.499
N 0.154 0.063 0.040
N 0.054 0.583 0.499
N 0.937 0.983 0.265
N 0.660 0.682 0.740
N 0.446 0.983 0.264
N 0.180 0.681 0.742
N 0.542 0.000 0.950
N 0.569 0.155 0.992
N 0.552 0.583 0.499
N 0.311 0.535 0.958
N 0.552 0.086 0.499
N 0.447 0.489 0.265
N 0.175 0.192 0.745
N 0.937 0.489 0.264
N 0.657 0.193 0.743
N 0.033 0.245 0.040
Ta has 7 or 8 Se/N at 2.02–2.90 Å; Sb has 3 to 8 Se/N at 1.99–2.99 Å; As has 4 or 6 Se/N at 1.91–2.96 Å; Se–N contacts of 1.76–1.83 Å; N–N contacts of 1.11 Å.

VASP's OSZICAR for P1 at 14 GPa, and the stress from its OUTCAR, to which the script adds a correction for the finite basis (the Pulay stress):
       N       E                     dE             d eps       ncg     rms          rms(c)
DAV:   1    -0.707213946559E+03   -0.70721E+03   -0.27895E+01 39488   0.397E+01    0.442E+01
DAV:   2    -0.723007132253E+03   -0.15793E+02   -0.82040E+01 40520   0.558E+01    0.377E+01
DAV:   3    -0.706428775418E+03    0.16578E+02   -0.85117E+01 41512   0.500E+01    0.341E+01
DAV:   4    -0.704857228008E+03    0.15715E+01   -0.12881E+01 41800   0.174E+01    0.890E+00
DAV:   5    -0.702182323311E+03    0.26749E+01   -0.34337E+00 40992   0.151E+01    0.768E+00
DAV:   6    -0.701581191157E+03    0.60113E+00   -0.41676E+00 41664   0.102E+01    0.526E+00
DAV:   7    -0.701677589304E+03   -0.96398E-01   -0.29381E+00 40232   0.888E+00    0.904E+00
DAV:   8    -0.701552886773E+03    0.12470E+00   -0.53517E-01 41184   0.416E+00    0.152E+00
DAV:   9    -0.701554426446E+03   -0.15397E-02   -0.15169E-01 39992   0.286E+00    0.269E+00
DAV:  10    -0.701552157897E+03    0.22685E-02   -0.31365E-02 40648   0.162E+00    0.258E+00
DAV:  11    -0.701552287035E+03   -0.12914E-03   -0.13898E-02 37728   0.565E-01    0.304E+00
DAV:  12    -0.701568468085E+03   -0.16181E-01   -0.11440E-02 40608   0.153E+00    0.350E+00
DAV:  13    -0.701552278377E+03    0.16190E-01   -0.72088E-02 38728   0.188E+00    0.119E+00
DAV:  14    -0.701550068900E+03    0.22095E-02   -0.11052E-02 40344   0.589E-01    0.817E-01
DAV:  15    -0.701550550339E+03   -0.48144E-03   -0.10054E-03 37744   0.157E-01    0.881E-01
DAV:  16    -0.701549909920E+03    0.64042E-03   -0.18338E-04 30376   0.962E-02    0.983E-01
DAV:  17    -0.701546235898E+03    0.36740E-02   -0.38513E-03 38416   0.604E-01    0.519E-01
DAV:  18    -0.701545777698E+03    0.45820E-03   -0.75923E-03 41544   0.339E-01    0.592E-01
DAV:  19    -0.701545878385E+03   -0.10069E-03   -0.61019E-04 37400   0.160E-01    0.653E-01
DAV:  20    -0.701545919280E+03   -0.40895E-04   -0.11588E-04 31192   0.576E-02    0.604E-01
DAV:  21    -0.701545955059E+03   -0.35779E-04   -0.33715E-05 20232   0.624E-02    0.510E-01
DAV:  22    -0.701546012127E+03   -0.57068E-04   -0.43579E-04 36128   0.149E-01    0.414E-01
DAV:  23    -0.701545886770E+03    0.12536E-03   -0.77069E-05 24784   0.969E-02    0.328E-01
DAV:  24    -0.701545879042E+03    0.77281E-05   -0.15629E-05 16328   0.557E-02
   1 F= -.70154588E+03 E0= -.70152639E+03  d E =-.389759E-01
  in kB     136.54673   136.34824   135.44002     0.29688     0.04432     0.18398
  external pressure =      136.11 kB  Pullay stress =        0.00 kB

P2 at 14 GPa, as DFT relaxed it:
P1; a 5.085, b 5.103, c 20.346, α 94.8, β 95.5, γ 91.2
Ta 0.900 0.311 0.792
Ta 0.715 0.141 0.311
Ta 0.353 0.270 0.685
Ta 0.260 0.684 0.431
Ta 0.804 0.722 0.544
Sb 0.178 0.104 0.199
Sb 0.857 0.773 0.690
Sb 0.891 0.459 0.976
Sb 0.302 0.221 0.540
As 0.205 0.635 0.291
As 0.768 0.190 0.451
As 0.393 0.802 0.780
As 0.674 0.607 0.213
As 0.355 0.704 0.911
Se 0.468 0.562 0.064
Se 0.327 0.746 0.614
Se 0.860 0.948 0.883
Se 0.237 0.163 0.372
Se 0.087 0.567 0.116
Se 0.832 0.246 0.616
Se 0.485 0.286 0.864
Se 0.738 0.663 0.373
N 0.007 0.578 0.877
N 0.538 0.459 0.490
N 0.748 0.051 0.107
N 0.538 0.950 0.491
N 0.447 0.381 0.256
N 0.127 0.045 0.742
N 0.936 0.374 0.253
N 0.614 0.037 0.738
N 0.127 0.036 0.027
N 0.277 0.536 0.985
N 0.028 0.948 0.489
N 0.344 0.054 0.023
N 0.028 0.458 0.491
N 0.935 0.867 0.254
N 0.629 0.534 0.741
N 0.447 0.869 0.254
N 0.137 0.538 0.740
N 0.621 0.114 0.147
Ta has 7 or 8 Se/N at 2.06–2.94 Å; Sb has 3 to 8 Se/N at 1.99–3.09 Å; As has 3 to 5 Se/N at 1.87–2.89 Å; Se–N contacts of 1.80–2.05 Å; N–N contacts of 1.11 Å; Se–Se contacts of 2.29–2.62 Å.

VASP's OSZICAR for P2 at 14 GPa, and the stress from its OUTCAR, to which the script adds a correction for the finite basis (the Pulay stress):
       N       E                     dE             d eps       ncg     rms          rms(c)
DAV:   1    -0.706498807300E+03   -0.70650E+03   -0.26825E+01 10220   0.305E+01    0.505E+01
DAV:   2    -0.741006551030E+03   -0.34508E+02   -0.79739E+01 10710   0.736E+01    0.490E+01
DAV:   3    -0.703447893473E+03    0.37559E+02   -0.99737E+01 10390   0.579E+01    0.411E+01
DAV:   4    -0.712310980786E+03   -0.88631E+01   -0.25259E+01 10690   0.295E+01    0.240E+01
DAV:   5    -0.707478041029E+03    0.48329E+01   -0.43974E+01 10780   0.454E+01    0.115E+01
DAV:   6    -0.702709618161E+03    0.47684E+01   -0.22531E+01 10860   0.241E+01    0.861E+00
DAV:   7    -0.701861972063E+03    0.84765E+00   -0.37677E+00 10590   0.122E+01    0.893E+00
DAV:   8    -0.702009987095E+03   -0.14802E+00   -0.16952E+00 10730   0.543E+00    0.421E+00
DAV:   9    -0.701780003180E+03    0.22998E+00   -0.38672E-01 10510   0.494E+00    0.317E+00
DAV:  10    -0.701698646295E+03    0.81357E-01   -0.34377E-01 10720   0.297E+00    0.168E+00
DAV:  11    -0.701629626423E+03    0.69020E-01   -0.94926E-02 10670   0.243E+00    0.200E+00
DAV:  12    -0.701620017296E+03    0.96091E-02   -0.70555E-02  9950   0.106E+00    0.609E-01
DAV:  13    -0.701619351142E+03    0.66615E-03   -0.17013E-02 10600   0.734E-01    0.189E+00
DAV:  14    -0.701618950280E+03    0.40086E-03   -0.53752E-03 10190   0.329E-01    0.170E+00
DAV:  15    -0.701617715693E+03    0.12346E-02   -0.77323E-04 10030   0.167E-01    0.146E+00
DAV:  16    -0.701617800054E+03   -0.84361E-04   -0.29367E-04  8730   0.834E-02    0.161E+00
DAV:  17    -0.701617523646E+03    0.27641E-03   -0.69304E-03 10720   0.735E-01    0.331E+00
DAV:  18    -0.701621174290E+03   -0.36506E-02   -0.24919E-02 10730   0.110E+00    0.239E+00
DAV:  19    -0.701658458282E+03   -0.37284E-01   -0.77962E-02 10860   0.133E+00    0.513E+00
DAV:  20    -0.701611326468E+03    0.47132E-01   -0.60375E-02 10770   0.191E+00    0.152E+00
DAV:  21    -0.701618441926E+03   -0.71155E-02   -0.15718E-01 10750   0.164E+00    0.103E+00
DAV:  22    -0.701615713461E+03    0.27285E-02   -0.21026E-02 10500   0.719E-01    0.945E-01
DAV:  23    -0.701615388722E+03    0.32474E-03   -0.19587E-03  9720   0.229E-01    0.104E+00
DAV:  24    -0.701614431055E+03    0.95767E-03   -0.36163E-04  9300   0.128E-01    0.920E-01
DAV:  25    -0.701612036428E+03    0.23946E-02   -0.18277E-03 10400   0.303E-01    0.587E-01
DAV:  26    -0.701611659731E+03    0.37670E-03   -0.26060E-03 10030   0.178E-01    0.396E-01
DAV:  27    -0.701611509774E+03    0.14996E-03   -0.24688E-04  9040   0.963E-02    0.286E-01
DAV:  28    -0.701611433940E+03    0.75834E-04   -0.23534E-04  8380   0.688E-02    0.210E-01
DAV:  29    -0.701611356591E+03    0.77349E-04   -0.10022E-04  6730   0.863E-02    0.861E-02
DAV:  30    -0.701611364360E+03   -0.77683E-05   -0.21212E-04  8780   0.667E-02    0.392E-02
DAV:  31    -0.701611365324E+03   -0.96471E-06   -0.48181E-06  4190   0.312E-02
   1 F= -.70161137E+03 E0= -.70161136E+03  d E =-.126433E-04
  in kB     137.64269   137.47610   137.44496    -0.07901     0.00223    -0.01505
  external pressure =      137.52 kB  Pullay stress =        0.00 kB

P3 at 14 GPa, as DFT relaxed it:
P1; a 5.034, b 5.078, c 20.415, α 95.1, β 96.8, γ 90.9
Ta 0.155 0.710 0.205
Ta 0.398 0.895 0.679
Ta 0.715 0.763 0.312
Ta 0.839 0.351 0.558
Ta 0.284 0.308 0.445
Sb 0.954 0.934 0.795
Sb 0.217 0.251 0.302
Sb 0.002 0.483 0.039
Sb 0.483 0.526 0.918
As 0.908 0.401 0.699
As 0.330 0.843 0.539
As 0.790 0.814 0.459
As 0.672 0.228 0.210
As 0.445 0.431 0.776
Se 0.478 0.980 0.867
Se 0.751 0.285 0.380
Se 0.144 0.209 0.136
Se 0.869 0.873 0.620
Se 0.986 0.460 0.870
Se 0.251 0.785 0.378
Se 0.526 0.779 0.115
Se 0.367 0.372 0.617
N 0.872 0.673 0.122
N 0.561 0.078 0.500
N 0.969 0.964 0.943
N 0.562 0.581 0.500
N 0.672 0.170 0.737
N 0.933 0.491 0.258
N 0.181 0.169 0.736
N 0.453 0.499 0.254
N 0.593 0.173 0.047
N 0.431 0.145 0.005
N 0.060 0.580 0.499
N 0.364 0.665 0.036
N 0.059 0.077 0.500
N 0.180 0.662 0.737
N 0.446 0.987 0.253
N 0.670 0.662 0.736
N 0.928 0.976 0.253
N 0.935 0.920 0.994
Ta has 7 or 8 Se/N at 2.03–2.90 Å; Sb has 3 to 8 Se/N at 2.04–2.99 Å; As has 4 or 7 Se/N at 1.91–2.96 Å; Se–N contacts of 1.76–1.83 Å; N–N contacts of 1.11 Å.

VASP's OSZICAR for P3 at 14 GPa, and the stress from its OUTCAR, to which the script adds a correction for the finite basis (the Pulay stress):
       N       E                     dE             d eps       ncg     rms          rms(c)
DAV:   1     0.875146352786E+04    0.87515E+04   -0.93120E+04 85230   0.115E+04
DAV:   2     0.213852866656E+04   -0.66129E+04   -0.60769E+04 77940   0.241E+03
DAV:   3    -0.166417659542E+03   -0.23049E+04   -0.21481E+04 75820   0.637E+02
DAV:   4    -0.725735549044E+03   -0.55932E+03   -0.52716E+03 87680   0.369E+02
DAV:   5    -0.806622969556E+03   -0.80887E+02   -0.77143E+02 86950   0.124E+02
DAV:   6    -0.817587317461E+03   -0.10964E+02   -0.10531E+02 87990   0.418E+01    0.740E+01
DAV:   7    -0.705586200632E+03    0.11200E+03   -0.55468E+01 81750   0.585E+01    0.591E+01
DAV:   8    -0.699086449066E+03    0.64998E+01   -0.67156E+01 86910   0.322E+01    0.437E+01
DAV:   9    -0.701131602312E+03   -0.20452E+01   -0.10791E+01 84730   0.145E+01    0.224E+01
DAV:  10    -0.701067391322E+03    0.64211E-01   -0.16111E+00 85370   0.956E+00    0.685E+00
DAV:  11    -0.701127231384E+03   -0.59840E-01   -0.89718E-01 85370   0.463E+00    0.474E+00
DAV:  12    -0.701113548228E+03    0.13683E-01   -0.24026E-01 82260   0.297E+00    0.235E+00
DAV:  13    -0.701135396267E+03   -0.21848E-01   -0.12244E-01 84170   0.160E+00    0.158E+00
DAV:  14    -0.701123036885E+03    0.12359E-01   -0.28904E-02 84350   0.105E+00    0.515E-01
DAV:  15    -0.701124083551E+03   -0.10467E-02   -0.11384E-02 82370   0.403E-01    0.217E-01
DAV:  16    -0.701124065839E+03    0.17712E-04   -0.14466E-03 83460   0.257E-01    0.163E-01
DAV:  17    -0.701124122438E+03   -0.56599E-04   -0.39765E-04 74340   0.102E-01    0.681E-02
DAV:  18    -0.701124165454E+03   -0.43016E-04   -0.15933E-04 63290   0.592E-02    0.361E-02
DAV:  19    -0.701124174189E+03   -0.87351E-05   -0.53341E-05 44370   0.555E-02
   1 F= -.70112417E+03 E0= -.70110464E+03  d E =-.390743E-01  mag=     0.3019
  in kB     139.65576   140.23582   138.83595    -0.20814     0.04434    -0.55253
  external pressure =      139.58 kB  Pullay stress =        0.00 kB

As2Se3 at 14 GPa, as DFT relaxed it:
C2/m; a 12.396, b 3.596, c 8.622, α 90.0, β 96.5, γ 90.0
As 4i 0.892 0.500 0.045
As 4i 0.806 0.000 0.362
Se 4i 0.979 0.000 0.219
Se 4i 0.719 0.500 0.158
Se 4i 0.616 0.000 0.454
As has 5 or 6 Se at 2.46–2.76 Å.

VASP's OSZICAR for As2Se3 at 14 GPa, and the stress from its OUTCAR, to which the script adds a correction for the finite basis (the Pulay stress):
       N       E                     dE             d eps       ncg     rms          rms(c)
DAV:   1    -0.141848826474E+03   -0.14185E+03   -0.25448E+00 16444   0.992E+00    0.151E+00
DAV:   2    -0.141778784138E+03    0.70042E-01   -0.19626E-01 17927   0.277E+00    0.591E-01
DAV:   3    -0.141780004447E+03   -0.12203E-02   -0.44411E-02 16886   0.850E-01    0.247E-01
DAV:   4    -0.141780354348E+03   -0.34990E-03   -0.50862E-03 19091   0.473E-01    0.137E-01
DAV:   5    -0.141780473330E+03   -0.11898E-03   -0.86444E-04 17113   0.211E-01    0.289E-02
DAV:   6    -0.141780468383E+03    0.49473E-05   -0.12489E-04 16875   0.102E-01    0.136E-02
DAV:   7    -0.141780454949E+03    0.13434E-04   -0.16283E-05 16103   0.529E-02    0.357E-03
DAV:   8    -0.141780452340E+03    0.26086E-05   -0.47541E-06 11128   0.198E-02
   1 F= -.14178045E+03 E0= -.14177964E+03  d E =-.162679E-02
  in kB     137.18253   143.10464   141.28861     0.00000     0.00000     2.44396
  external pressure =      140.53 kB  Pullay stress =        0.00 kB

As at 14 GPa, as DFT relaxed it:
R-3m; a 3.658, b 3.658, c 9.281, α 90.0, β 90.0, γ 120.0
As 6c 0.667 0.333 0.097
As has 6 neighbours at 2.47–2.78 Å.

VASP's OSZICAR for As at 14 GPa, and the stress from its OUTCAR, to which the script adds a correction for the finite basis (the Pulay stress):
       N       E                     dE             d eps       ncg     rms          rms(c)
DAV:   1    -0.283581258493E+02   -0.28358E+02   -0.86003E-01  9524   0.868E+00    0.679E-01
DAV:   2    -0.283554469615E+02    0.26789E-02   -0.13183E-02 11152   0.158E+00    0.391E-01
DAV:   3    -0.283544381785E+02    0.10088E-02   -0.36075E-03 12344   0.982E-01    0.484E-02
DAV:   4    -0.283543898284E+02    0.48350E-04   -0.26826E-04 11104   0.246E-01    0.288E-02
DAV:   5    -0.283543657381E+02    0.24090E-04   -0.39497E-05 11556   0.137E-01    0.596E-03
DAV:   6    -0.283543645762E+02    0.11619E-05   -0.35548E-06  9904   0.229E-02    0.211E-03
DAV:   7    -0.283543636211E+02    0.95504E-06   -0.10855E-07  5864   0.491E-03    0.259E-04
DAV:   8    -0.283543637563E+02   -0.13514E-06   -0.33631E-08  4952   0.185E-03
   1 F= -.28354364E+02 E0= -.28353728E+02  d E =-.127113E-02
  in kB     138.74600   138.74600   139.50847    -0.00000    -0.00000    -0.00000
  external pressure =      139.00 kB  Pullay stress =        0.00 kB

Sb2Se3 at 14 GPa, as DFT relaxed it:
C2/m; a 13.600, b 3.800, c 8.388, α 90.0, β 93.4, γ 90.0
Sb 4i 0.980 0.000 0.202
Sb 4i 0.726 0.500 0.215
Se 4i 0.830 0.000 0.385
Se 4i 0.930 0.500 0.628
Se 4i 0.638 0.000 0.992
Sb has 5 Se at 2.61–2.92 Å.

VASP's OSZICAR for Sb2Se3 at 14 GPa, and the stress from its OUTCAR, to which the script adds a correction for the finite basis (the Pulay stress):
       N       E                     dE             d eps       ncg     rms          rms(c)
DAV:   1    -0.186962138510E+03   -0.18696E+03   -0.26280E+00  7484   0.183E+01    0.118E+00
DAV:   2    -0.186959153844E+03    0.29847E-02   -0.22583E-01  8076   0.694E+00    0.804E-01
DAV:   3    -0.186965785762E+03   -0.66319E-02   -0.54556E-02  8684   0.277E+00    0.455E-01
DAV:   4    -0.186967439785E+03   -0.16540E-02   -0.85155E-03  8132   0.133E+00    0.236E-01
DAV:   5    -0.186967696516E+03   -0.25673E-03   -0.20278E-03  7972   0.759E-01    0.357E-02
DAV:   6    -0.186967709485E+03   -0.12969E-04   -0.25198E-04  7652   0.291E-01    0.267E-02
DAV:   7    -0.186967685173E+03    0.24312E-04   -0.19334E-05  4860   0.105E-01    0.759E-03
DAV:   8    -0.186967689770E+03   -0.45971E-05   -0.30953E-06  3684   0.486E-02    0.506E-03
DAV:   9    -0.186967686346E+03    0.34240E-05   -0.24425E-06  3468   0.533E-02    0.110E-03
DAV:  10    -0.186967687615E+03   -0.12693E-05   -0.17779E-06  3252   0.462E-02
   1 F= -.18696769E+03 E0= -.18696769E+03  d E =-.170797E-07
  in kB     138.60518   139.17638   137.31552     0.00000    -0.00000     0.17529
  external pressure =      138.37 kB  Pullay stress =        0.00 kB

Ta2N3 at 14 GPa, as DFT relaxed it:
Pnma; a 8.102, b 2.943, c 8.003, α 90.0, β 90.0, γ 90.0
Ta 4c 0.521 0.750 0.687
Ta 4c 0.694 0.750 0.005
N 4c 0.954 0.750 0.375
N 4c 0.621 0.750 0.450
N 4c 0.779 0.750 0.703
Ta has 7 or 8 N at 2.06–2.51 Å.

VASP's OSZICAR for Ta2N3 at 14 GPa, and the stress from its OUTCAR, to which the script adds a correction for the finite basis (the Pulay stress):
       N       E                     dE             d eps       ncg     rms          rms(c)
DAV:   1    -0.539679562611E+03   -0.53968E+03   -0.86801E+00 14823   0.171E+01    0.998E+01
DAV:   2    -0.539676171548E+03    0.33911E-02   -0.23102E-01 18728   0.298E+00    0.651E+01
DAV:   3    -0.539675523262E+03    0.64829E-03   -0.64634E-02 14079   0.135E+00    0.363E+00
DAV:   4    -0.539673914662E+03    0.16086E-02   -0.24097E-03 17304   0.327E-01    0.636E-01
DAV:   5    -0.539673584090E+03    0.33057E-03   -0.15378E-03 15038   0.174E-01    0.714E-02
DAV:   6    -0.539673567980E+03    0.16109E-04   -0.14605E-04 17808   0.825E-02    0.329E-02
DAV:   7    -0.539673570259E+03   -0.22785E-05   -0.96453E-06 10749   0.192E-02
   1 F= -.53967357E+03 E0= -.53966247E+03  d E =-.221925E-01
  in kB     135.27435   138.44958   136.96928     0.00000     0.00000     0.00000
  external pressure =      136.90 kB  Pullay stress =        0.00 kB

N at 14 GPa, as DFT relaxed it:
R-3c; a 7.608, b 7.608, c 10.653, α 90.0, β 90.0, γ 120.0
N 36f 0.127 0.729 0.950
N 12c 0.333 0.667 0.115
N–N contacts of 1.09 Å.

VASP's OSZICAR for N at 14 GPa, and the stress from its OUTCAR, to which the script adds a correction for the finite basis (the Pulay stress):
       N       E                     dE             d eps       ncg     rms          rms(c)
DAV:   1    -0.141231221022E+03   -0.14123E+03   -0.28248E+00  4880   0.216E+01    0.125E+00
DAV:   2    -0.141227205389E+03    0.40156E-02   -0.94696E-02  5136   0.195E+00    0.679E-01
DAV:   3    -0.141226432436E+03    0.77295E-03   -0.10709E-02  6144   0.800E-01    0.150E-01
DAV:   4    -0.141226538555E+03   -0.10612E-03   -0.19170E-04  5904   0.113E-01    0.448E-02
DAV:   5    -0.141226546959E+03   -0.84033E-05   -0.56485E-05  5488   0.438E-02    0.611E-03
DAV:   6    -0.141226546830E+03    0.12819E-06   -0.14444E-06  2560   0.126E-02
   1 F= -.14122655E+03 E0= -.14122655E+03  d E =-.375948E-15
  in kB     134.31052   134.31052   136.11039     0.00000    -0.00000    -0.00000
  external pressure =      134.91 kB  Pullay stress =        0.00 kB
